# Self-consistent phonons for S1: TiRe6Si2O18

Its self-consistent runs, the preliminary ones and those for corrections included. Energies and band edges depend on the cutoff and k-points, and different programs and functionals share no zero. A gap that is reported also takes in k-points off these meshes
| Program | Functional | Cutoff (eV) | Cell | Å³/atom | k-points | Energy (eV) | Band edges on its mesh (eV) | Pressure (GPa) | Largest force (eV/Å) |
| --- | --- | --- | --- | --- | --- | --- | --- | --- | --- |
| Our DFT code | r2scan+rvv10 | 500 | Ti1Re6Si2O18 | 9.521 | 9 | −79287.93446 | 14.1903 14.6084 | −0.605 | 0.0498 |
| Our DFT code | r2scan+rvv10 | 500 | Ti1Re6Si2O18 | 9.506 | 18 | −79287.93442 | 14.3819 14.5700 | −0.002 | 0.0096 |
| Our DFT code | r2scan+rvv10 | 500 | Ti1Re6Si2O18 | 9.506 | 35 | −79287.93471 | 14.3817 14.5703 | −0.003 | 0.0083 |
| Our DFT code | r2scan+rvv10 | 500 | Ti1Re6Si2O18 | 9.506 | 25 | −79287.93476 | 14.3625 14.5845 | −0.003 | 0.0084 |
| Our DFT code | r2scan+rvv10 | 500 | Ti1Re6Si2O18 | 9.506 | 72 | −79287.93388 | 14.2939 14.6153 | −0.002 | 0.0116 |
| Our DFT code | r2scan+rvv10 | 500 | Ti3Re18Si6O54 | 9.686 | 24 | −237851.58344 | 14.0175 14.1336 | −2.053 | 7.0322 |
| Our DFT code | r2scan+rvv10 | 500 | Ti3Re18Si6O54 | 9.686 | 24 | −237852.26409 | 14.1122 14.2765 | −0.888 | 9.4891 |
| Our DFT code | r2scan+rvv10 | 500 | Ti3Re18Si6O54 | 9.686 | 24 | −237851.62338 | 13.9380 14.2300 | −2.293 | 7.2711 |
| Our DFT code | r2scan+rvv10 | 500 | Ti3Re18Si6O54 | 9.686 | 24 | −237851.79890 | 14.0311 14.1164 | −2.904 | 5.8007 |
| Our DFT code | r2scan+rvv10 | 500 | Ti3Re18Si6O54 | 9.686 | 24 | −237852.76945 | 14.0707 14.1458 | −2.588 | 5.5900 |
| Our DFT code | r2scan+rvv10 | 500 | Ti3Re18Si6O54 | 9.686 | 24 | −237854.12035 | 14.0193 14.3307 | −2.083 | 5.1754 |
| Our DFT code | r2scan+rvv10 | 500 | Ti3Re18Si6O54 | 9.686 | 24 | −237851.43190 | 14.1354 14.3540 | −0.425 | 6.7843 |
| Our DFT code | r2scan+rvv10 | 500 | Ti3Re18Si6O54 | 9.686 | 24 | −237852.65182 | 14.0162 14.2847 | −1.812 | 6.0329 |
| Our DFT code | r2scan+rvv10 | 500 | Ti3Re18Si6O54 | 9.686 | 24 | −237852.12969 | 14.0509 14.3089 | −1.910 | 6.0212 |
| Our DFT code | r2scan+rvv10 | 500 | Ti3Re18Si6O54 | 9.686 | 24 | −237851.39234 | 14.1078 14.2808 | −0.033 | 6.3698 |
| Our DFT code | r2scan+rvv10 | 500 | Ti3Re18Si6O54 | 9.686 | 24 | −237851.74278 | 14.1234 14.3893 | −1.224 | 6.2337 |
| Our DFT code | r2scan+rvv10 | 500 | Ti3Re18Si6O54 | 9.686 | 24 | −237850.22958 | 14.1519 14.3454 | −0.875 | 8.0649 |
| Our DFT code | r2scan+rvv10 | 500 | Ti3Re18Si6O54 | 9.686 | 24 | −237850.40171 | 14.0359 14.4036 | −1.352 | 7.2290 |
| Our DFT code | r2scan+rvv10 | 500 | Ti3Re18Si6O54 | 9.686 | 24 | −237852.43966 | 14.0773 14.3185 | −0.741 | 5.6227 |
